# Phonons of F1-1 in DFT: ErCrInO5

Calculated with VASP (r²SCAN+rVV10) and phonopy.

## The displacements

| Run | Atom | Displacement (Å) | Energy above the undisplaced cell (meV) | Restoring force over displacement (eV/Å²) | Electronic steps |
| --- | --- | --- | --- | --- | --- |
| 1 | O 1 | −0.0122 −0.0158 0.0000 | 2.43 | 11.723 | 34 |
| 2 | O 1 | −0.0114 0.0000 −0.0164 | 2.36 | 11.648 | 34 |
| 3 | O 3 | −0.0122 −0.0158 0.0000 | 3.28 | 16.528 | 34 |
| 4 | O 3 | −0.0114 0.0000 −0.0164 | 2.32 | 12.221 | 34 |
| 5 | O 5 | −0.0122 −0.0158 0.0000 | 3.03 | 14.052 | 34 |
| 6 | O 5 | −0.0122 0.0158 0.0000 | 1.94 | 9.766 | 34 |
| 7 | O 5 | −0.0114 0.0000 −0.0164 | 4.03 | 19.953 | 34 |
| 8 | O 7 | −0.0122 −0.0158 0.0000 | 2.75 | 13.171 | 34 |
| 9 | O 7 | −0.0114 0.0000 −0.0164 | 2.90 | 14.182 | 34 |
| 10 | O 13 | −0.0122 −0.0158 0.0000 | 4.22 | 19.524 | 34 |
| 11 | O 13 | −0.0122 0.0158 0.0000 | 1.34 | 7.621 | 34 |
| 12 | O 13 | −0.0114 0.0000 −0.0164 | 2.87 | 13.568 | 34 |
| 13 | O 19 | −0.0122 −0.0158 0.0000 | 3.39 | 17.175 | 35 |
| 14 | O 19 | −0.0114 0.0000 −0.0164 | 1.62 | 8.139 | 34 |
| 15 | O 33 | −0.0122 −0.0158 0.0000 | 2.23 | 11.261 | 34 |
| 16 | O 33 | −0.0122 0.0158 0.0000 | 1.81 | 8.672 | 34 |
| 17 | O 33 | −0.0114 0.0000 −0.0164 | 2.53 | 13.112 | 34 |
| 18 | Cr 41 | −0.0122 −0.0158 0.0000 | 5.74 | 26.070 | 34 |
| 19 | Cr 41 | −0.0122 0.0158 0.0000 | 4.42 | 21.544 | 34 |
| 20 | Cr 41 | −0.0114 0.0000 −0.0164 | 6.12 | 29.074 | 34 |
| 21 | In 49 | −0.0122 −0.0158 0.0000 | 3.77 | 18.744 | 34 |
| 22 | In 49 | −0.0114 0.0000 −0.0164 | 3.69 | 18.615 | 34 |
| 23 | In 51 | −0.0122 −0.0158 0.0000 | 3.17 | 16.677 | 34 |
| 24 | In 51 | −0.0114 0.0000 −0.0164 | 3.88 | 19.577 | 34 |
| 25 | Er 57 | −0.0122 −0.0158 0.0000 | 3.20 | 14.102 | 34 |
| 26 | Er 57 | −0.0114 0.0000 −0.0164 | 2.77 | 13.087 | 34 |
| 27 | Er 59 | −0.0122 −0.0158 0.0000 | 2.78 | 14.575 | 34 |
| 28 | Er 59 | −0.0114 0.0000 −0.0164 | 2.68 | 12.710 | 34 |
| 29 | O 1 | 0.0122 0.0158 0.0000 | 2.14 | 11.031 | 35 |
| 30 | O 1 | 0.0114 0.0000 0.0164 | 2.29 | 11.554 | 34 |
| 31 | O 3 | 0.0122 0.0158 0.0000 | 3.42 | 16.830 | 34 |
| 32 | O 3 | 0.0114 0.0000 0.0164 | 2.73 | 12.861 | 34 |
| 33 | O 5 | 0.0122 0.0158 0.0000 | 2.78 | 14.738 | 34 |
| 34 | O 5 | 0.0122 −0.0158 0.0000 | 2.04 | 9.948 | 34 |
| 35 | O 5 | 0.0114 0.0000 0.0164 | 3.84 | 19.250 | 34 |
| 36 | O 7 | 0.0122 0.0158 0.0000 | 2.71 | 13.976 | 34 |
| 37 | O 7 | 0.0114 0.0000 0.0164 | 2.82 | 14.426 | 34 |
| 38 | O 13 | 0.0122 0.0158 0.0000 | 3.67 | 19.788 | 34 |
| 39 | O 13 | 0.0122 −0.0158 0.0000 | 1.77 | 7.740 | 34 |
| 40 | O 13 | 0.0114 0.0000 0.0164 | 2.47 | 13.032 | 34 |
| 41 | O 19 | 0.0122 0.0158 0.0000 | 3.51 | 17.189 | 34 |
| 42 | O 19 | 0.0114 0.0000 0.0164 | 1.59 | 7.817 | 34 |
| 43 | O 33 | 0.0122 0.0158 0.0000 | 2.30 | 11.324 | 34 |
| 44 | O 33 | 0.0122 −0.0158 0.0000 | 1.69 | 8.701 | 34 |
| 45 | O 33 | 0.0114 0.0000 0.0164 | 2.79 | 13.448 | 34 |
| 46 | Cr 41 | 0.0122 0.0158 0.0000 | 4.69 | 25.955 | 34 |
| 47 | Cr 41 | 0.0122 −0.0158 0.0000 | 4.25 | 21.764 | 34 |
| 48 | Cr 41 | 0.0114 0.0000 0.0164 | 5.66 | 29.613 | 34 |
| 49 | In 49 | 0.0122 0.0158 0.0000 | 3.73 | 18.589 | 34 |
| 50 | In 49 | 0.0114 0.0000 0.0164 | 3.86 | 19.012 | 34 |
| 51 | In 51 | 0.0122 0.0158 0.0000 | 3.57 | 16.896 | 34 |
| 52 | In 51 | 0.0114 0.0000 0.0164 | 3.87 | 19.108 | 34 |
| 53 | Er 57 | 0.0122 0.0158 0.0000 | 2.54 | 14.352 | 34 |
| 54 | Er 57 | 0.0114 0.0000 0.0164 | 2.47 | 13.123 | 34 |
| 55 | Er 59 | 0.0122 0.0158 0.0000 | 3.01 | 14.145 | 34 |
| 56 | Er 59 | 0.0114 0.0000 0.0164 | 2.43 | 12.747 | 34 |

## The run that the report quotes

```
DAV:  28    -0.980928177228E+03   -0.62613E-04   -0.62164E-04 12800   0.819E-02    0.506E-03
DAV:  29    -0.980928210700E+03   -0.33472E-04   -0.33514E-04 12184   0.675E-02    0.576E-03
DAV:  30    -0.980928228794E+03   -0.18095E-04   -0.18099E-04 11664   0.490E-02    0.222E-03
DAV:  31    -0.980928238431E+03   -0.96370E-05   -0.98465E-05 11256   0.389E-02    0.331E-03
DAV:  32    -0.980928243807E+03   -0.53754E-05   -0.53398E-05 10872   0.306E-02    0.122E-03
DAV:  33    -0.980928246699E+03   -0.28919E-05   -0.29150E-05 10648   0.245E-02    0.237E-03
DAV:  34    -0.980928248341E+03   -0.16423E-05   -0.15898E-05 10256   0.197E-02
   1 F= -.98092825E+03 E0= -.98092825E+03  d E =-.390946E-14  mag=    16.0000
```

```
  FREE ENERGIE OF THE ION-ELECTRON SYSTEM (eV)
  ---------------------------------------------------
  free  energy   TOTEN  =      -980.92824834 eV

  energy  without entropy=     -980.92824834  energy(sigma->0) =     -980.92824834
 POSITION                                       TOTAL-FORCE (eV/Angst)
 -----------------------------------------------------------------------------------
     -8.83873     -0.94461     -7.76825         0.040704      0.006325      0.046732
    -14.73122     -0.94461     -7.76825        -0.011506      0.008409      0.005401
     -5.89249      4.64294     -0.66193         0.019941      0.014907      0.030332
     -5.89249     -2.98094     -0.66193        -0.010576     -0.003909     -0.008199
    -10.19775     -1.13424     -1.58333         0.014546     -0.000271      0.011644
     -4.30526     -1.13424     -1.58333        -0.008634      0.009070     -0.005098
     -8.83873     -3.22112     -0.57349        -0.013402      0.008065      0.008876
     -2.94624     -3.22112     -0.57349         0.053061      0.039861      0.077797
     -8.83873     -4.40276     -4.79345         0.003642      0.001318     -0.001764
     -8.83873      3.22112     -4.79345         0.000180     -0.007464      0.001574
     -8.83873     -6.67926     -3.54829        -0.003975     -0.000210     -0.007029
     -8.83873      0.94461     -3.54829         0.000239     -0.008369      0.002403
     -4.35497      3.17575     -2.66696        -0.001922      0.016844      0.009302
    -10.24745      3.17575     -2.66696        -0.006428      0.005117      0.000258
    -10.19775     -6.48963     -5.80328         0.001500     -0.009566     -0.011968
    -10.19775      1.13424     -5.80328         0.006809     -0.004591     -0.002130
    -10.24745     -3.17575     -6.88692         0.000094     -0.019803      0.022287
    -10.24745      4.44813     -6.88692        -0.013883     -0.008287      0.011719
    -11.78498     -1.14271     -7.38870        -0.011235      0.002106      0.002516
    -11.78498      6.48116     -7.38870         0.029015     -0.002554      0.045658
     -7.43001     -3.17575     -6.88692         0.034125     -0.097841      0.192049
    -13.32250     -3.17575     -6.88692        -0.004344     -0.013880      0.003477
     -7.47971     -1.13424     -1.58333        -0.008943      0.005766     -0.004662
     -7.47971      6.48963     -1.58333         0.022446      0.008380      0.040792
    -13.37220      1.13424     -5.80328        -0.007836     -0.001050     -0.004979
     -7.47971      1.13424     -5.80328        -0.001054     -0.011972     -0.008823
     -7.43001     -4.44813     -2.66696        -0.002291      0.015064      0.005104
     -7.43001      3.17575     -2.66696         0.006298      0.002653      0.000841
     -5.89249      2.98094     -4.88188         0.001776      0.000157     -0.010614
    -11.78498      2.98094     -4.88188        -0.005652      0.014659     -0.020957
    -11.78498      1.14271     -3.16874         0.005253      0.014744     -0.007686
     -5.89249      1.14271     -3.16874         0.001015      0.003959     -0.003065
     -1.45272      1.70358     -0.07447         0.006017      0.004967      0.006826
     -7.34520      1.70358     -0.07447         0.000870      0.005502      0.003152
    -10.33226     -1.70358     -4.29443         0.007718     -0.000386     -0.001187
     -4.43977     -1.70358     -4.29443        -0.009469      0.001121     -0.013556
     -4.43977      1.70358     -0.07447        -0.007937      0.009914      0.003647
    -10.33226      1.70358     -0.07447        -0.001140     -0.009223      0.007517
     -7.34520     -1.70358     -4.29443         0.003286     -0.006293     -0.017314
    -13.23769     -1.70358     -4.29443        -0.003459     -0.002217     -0.023004
    -13.27046      5.47739     -8.31524        -0.295797      0.078269     -0.499553
    -13.28191     -2.14649     -8.33164         0.041663      0.010956     -0.000177
    -10.28804     -2.14649     -8.33164         0.057092     -0.007442     -0.032940
    -10.28804      5.47739     -8.33164         0.043226      0.003116     -0.031075
     -7.38942     -5.47739     -4.11168         0.025238     -0.022454      0.007864
     -7.38942      2.14649     -4.11168         0.023818     -0.005803      0.008757
    -10.28804     -5.47739     -4.11168        -0.025201     -0.011473      0.007476
    -10.28804      2.14649     -4.11168        -0.018949     -0.012703      0.011717
     -5.89249      0.91043     -7.13394        -0.004071      0.041153     -0.002914
    -11.78498      0.91043     -7.13394         0.004045     -0.007526     -0.004130
     -5.89249      2.64144     -1.33357        -0.005234     -0.021280     -0.010355
     -5.89249     -4.98243     -1.33357         0.004989     -0.010481     -0.004268
    -11.78498     -0.91043     -2.91398        -0.039795     -0.006788      0.019766
     -5.89249     -0.91043     -2.91398         0.009051     -0.000333      0.007401
    -11.78498      4.98243     -5.55353         0.047535      0.000323      0.074077
    -11.78498     -2.64144     -5.55353        -0.000605      0.017270     -0.000860
     -8.83873     -4.88621     -7.03951        -0.037329     -0.007390     -0.023338
     -8.83873      2.73767     -7.03951         0.003951      0.002985      0.002037
     -2.94624      0.56047     -1.29001         0.027734     -0.057097     -0.001807
     -8.83873      0.56047     -1.29001        -0.001128     -0.008703     -0.000082
     -8.83873     -0.56047     -5.50996        -0.024388      0.024942      0.006353
    -14.73122     -0.56047     -5.50996         0.013495      0.006494      0.016013
     -8.83873     -2.73767     -2.81956        -0.003666     -0.008730      0.001926
     -8.83873      4.88621     -2.81956         0.029478      0.011673      0.060239
 -----------------------------------------------------------------------------------
    total drift:                                0.017777     -0.003390      0.009408
```

## Frequencies at the wave vectors that the supercell holds, in THz

(0.500, 0.500, 0.500): 1.98 1.98 2.46 2.46 2.71 2.71 2.89 2.89 3.03 3.03 3.47 3.47 3.54 3.54 4.11 4.11 4.31 4.31 4.84 4.84 4.96 4.96 5.16 5.16 5.76 5.76 6.18 6.18 7.02 7.02 7.13 7.13 7.62 7.62 7.92 7.92 8.57 8.57 8.75 8.75 9.24 9.24 9.34 9.34 9.85 9.85 10.33 10.33 10.59 10.59 11.45 11.45 12.00 12.00 12.17 12.17 12.62 12.62 12.71 12.71 13.47 13.47 13.73 13.73 13.85 13.85 14.44 14.44 14.60 14.60 15.62 15.62 16.05 16.05 16.34 16.34 16.74 16.74 17.12 17.12 17.71 17.71 17.88 17.88 18.77 18.77 19.26 19.26 19.28 19.28 20.43 20.43 21.57 21.57 21.67 21.67

Further known sources of error: the form of the fit or interpolation; the phonons' missing dipole–dipole term.
